# Phonons of CsHg2Cl5 in DFT: Cs3K4Hg9Au2Cl27

Calculated with VASP (r²SCAN+rVV10) and phonopy.

## The displacements

| Run | Atom | Displacement (Å) | Energy above the undisplaced cell (meV) | Restoring force over displacement (eV/Å²) | Electronic steps |
| --- | --- | --- | --- | --- | --- |
| 1 | Cl 1 | 0.0161 0.0119 −0.0000 | −0.32 | 1.132 | 9 |
| 2 | Cl 1 | 0.0110 0.0000 0.0167 | −0.46 | 3.156 | 9 |
| 3 | Cl 5 | 0.0161 0.0119 −0.0000 | 2.08 | 7.213 | 9 |
| 4 | Cl 5 | 0.0110 0.0000 0.0167 | 2.31 | 6.862 | 9 |
| 5 | Cl 7 | 0.0161 0.0119 −0.0000 | 2.28 | 7.720 | 10 |
| 6 | Cl 7 | 0.0110 0.0000 0.0167 | 2.26 | 3.715 | 9 |
| 7 | Cl 11 | 0.0161 0.0119 −0.0000 | 0.70 | 8.148 | 9 |
| 8 | Cl 11 | 0.0110 0.0000 0.0167 | −0.13 | 3.344 | 9 |
| 9 | Cl 15 | 0.0161 0.0119 −0.0000 | −0.17 | 6.255 | 9 |
| 10 | Cl 15 | 0.0110 0.0000 0.0167 | −1.06 | 2.806 | 9 |
| 11 | Cs 21 | 0.0161 0.0119 −0.0000 | 0.46 | 1.308 | 9 |
| 12 | Cs 21 | 0.0110 0.0000 0.0167 | 0.27 | 1.512 | 9 |
| 13 | Hg 25 | 0.0161 0.0119 −0.0000 | 3.03 | 15.078 | 9 |
| 14 | Hg 25 | 0.0110 0.0000 0.0167 | 1.24 | 5.837 | 9 |
| 15 | Hg 27 | 0.0161 0.0119 −0.0000 | 2.22 | 11.621 | 9 |
| 16 | Hg 27 | 0.0110 0.0000 0.0167 | 2.02 | 8.538 | 9 |
| 17 | Cl 1 | −0.0161 −0.0119 0.0000 | 0.78 | 1.166 | 9 |
| 18 | Cl 1 | −0.0110 0.0000 −0.0167 | 1.70 | 3.034 | 9 |
| 19 | Cl 5 | −0.0161 −0.0119 0.0000 | 0.88 | 7.583 | 9 |
| 20 | Cl 5 | −0.0110 0.0000 −0.0167 | 0.50 | 7.230 | 9 |
| 21 | Cl 7 | −0.0161 −0.0119 0.0000 | 0.90 | 8.194 | 9 |
| 22 | Cl 7 | −0.0110 0.0000 −0.0167 | −0.78 | 3.699 | 9 |
| 23 | Cl 11 | −0.0161 −0.0119 0.0000 | 2.47 | 7.668 | 9 |
| 24 | Cl 11 | −0.0110 0.0000 −0.0167 | 1.46 | 3.292 | 9 |
| 25 | Cl 15 | −0.0161 −0.0119 0.0000 | 2.61 | 5.981 | 9 |
| 26 | Cl 15 | −0.0110 0.0000 −0.0167 | 2.18 | 2.838 | 9 |
| 27 | Cs 21 | −0.0161 −0.0119 0.0000 | 0.07 | 1.325 | 9 |
| 28 | Cs 21 | −0.0110 0.0000 −0.0167 | 0.32 | 1.491 | 9 |
| 29 | Hg 25 | −0.0161 −0.0119 0.0000 | 3.01 | 15.115 | 9 |
| 30 | Hg 25 | −0.0110 0.0000 −0.0167 | 1.11 | 5.893 | 9 |
| 31 | Hg 27 | −0.0161 −0.0119 0.0000 | 2.43 | 11.638 | 9 |
| 32 | Hg 27 | −0.0110 0.0000 −0.0167 | 1.46 | 8.903 | 9 |

## The run that the report quotes

```
DAV:   3    -0.648653652136E+03   -0.34564E-02   -0.61332E-02   616   0.114E+00    0.111E+00
DAV:   4    -0.648653853047E+03   -0.20091E-03   -0.82869E-03   608   0.578E-01    0.588E-01
DAV:   5    -0.648654154543E+03   -0.30150E-03   -0.19277E-03   568   0.126E-01    0.160E-01
DAV:   6    -0.648654068484E+03    0.86059E-04   -0.42382E-04   608   0.168E-01    0.547E-02
DAV:   7    -0.648654091644E+03   -0.23160E-04   -0.97601E-05   552   0.301E-02    0.511E-02
DAV:   8    -0.648654099876E+03   -0.82322E-05   -0.10037E-05   520   0.169E-02    0.221E-02
DAV:   9    -0.648654100547E+03   -0.67083E-06   -0.17124E-06   288   0.531E-03
   1 F= -.64865410E+03 E0= -.64865410E+03  d E =-.427729E-29
```

```
  FREE ENERGIE OF THE ION-ELECTRON SYSTEM (eV)
  ---------------------------------------------------
  free  energy   TOTEN  =      -648.65410055 eV

  energy  without entropy=     -648.65410055  energy(sigma->0) =     -648.65410055
 POSITION                                       TOTAL-FORCE (eV/Angst)
 -----------------------------------------------------------------------------------
     -3.90507      4.53488      1.88248         0.033251     -0.000018      0.043688
      4.31341      4.53488      1.86908         0.033293      0.000097      0.041376
      1.83144      7.55813      7.47605        -0.034412      0.001734     -0.043359
     10.04992      7.55813      7.46265        -0.035233     -0.000214     -0.041422
     -1.66337      4.53488      5.24297        -0.037466      0.000149     -0.028703
      6.55510      4.53488      5.22957        -0.038922      0.000020     -0.030771
      6.45638      7.55813      0.89203        -0.215817     -0.006443     -0.042569
     -1.76210      7.55813      0.90543        -0.042697      0.000785     -0.061893
     -0.41026      7.55813      4.11556         0.040416      0.000026      0.027928
      7.80822      7.55813      4.10216         0.040576     -0.000224      0.031279
      1.83533      7.55813      1.42937        -0.127082     -0.004828      0.030055
      1.83533      1.51163      1.42937         0.058374      0.001122      0.010219
      7.90695      4.53488      8.43970         0.044634      0.002079      0.062958
     -0.31153      4.53488      8.45310         0.043247     -0.000721      0.062051
      1.92846     10.58138      4.91130         0.085678     -0.001418      0.040096
      1.92846      4.53488      4.91130         0.088113      0.000224      0.037750
      4.30952     10.58138      7.91575        -0.058233     -0.001237     -0.010637
      4.30952      4.53488      7.91575        -0.056706      0.001265     -0.012257
      4.21639      7.55813      4.43383        -0.089570     -0.000913     -0.039411
      4.21639      1.51163      4.43383        -0.087509      0.002065     -0.038816
     -0.24375     10.58138      2.03904        -0.014293      0.005857      0.008903
     -0.24375      4.53488      2.03904        -0.018401     -0.005709      0.009164
      6.38860      7.55813      7.30608         0.011304      0.000286     -0.012426
      6.38860      1.51163      7.30608         0.010241     -0.000517     -0.006455
      4.13071      7.54628      1.16281         0.361577      0.017584     -0.045735
     -4.07166      7.55813      1.17618        -0.003379     -0.007121     -0.002609
      1.83062      7.55813      4.80106         0.007475      0.000495     -0.016312
      1.83062      1.51163      4.80106         0.005113     -0.001029     -0.024267
     10.21651      4.53488      8.16895         0.004290     -0.001514     -0.000830
      1.99803      4.53488      8.18234         0.003938     -0.001985      0.008357
      4.31423     10.58138      4.54407        -0.005452      0.000406      0.016076
      4.31423      4.53488      4.54407        -0.006349     -0.000304      0.028572
 -----------------------------------------------------------------------------------
    total drift:                                0.000576      0.000544     -0.000752
```

## Frequencies at the wave vectors that the supercell holds, in THz

(0.500, 0.500, 0.500): 0.77 0.77 0.93 0.93 0.98 0.98 1.03 1.03 1.22 1.22 1.43 1.43 1.69 1.69 1.84 1.84 1.93 1.93 2.15 2.15 2.29 2.29 2.65 2.65 2.77 2.77 2.95 2.95 3.50 3.50 3.58 3.58 3.69 3.69 4.07 4.07 4.09 4.09 5.24 5.24 7.89 7.89 8.76 8.76 9.75 9.75 10.51 10.51
